# The study of self-trapping for K2ZnSnF6: K12Mg4Zn3Sn5F36

Its other runs
| Program | Run | Functional | Cutoff or basis | Atoms | k-mesh | Energy (eV) | Levels round the gap (eV) |
| --- | --- | --- | --- | --- | --- | --- | --- |
| VASP | supercell | pbesol | 300 eV | 80 | one point | −358.31084 | −0.390 −0.239 3.090 3.344 |
| VASP | supercell | r2scan+rvv10 | 420 eV | 80 | one point | −710.94282 | −0.212 −0.149 3.873 3.913 |
| VASP | neutral supercell distorted for a carrier | pbesol | 300 eV | 80 | one point | −357.52124 | −0.121 1.039 3.021 3.490 |
| VASP | neutral supercell distorted for a carrier | pbesol | 300 eV | 80 | one point | −357.48048 | −0.140 1.077 3.020 3.487 |
| VASP | neutral supercell distorted for a carrier | pbesol | 300 eV | 80 | one point | −358.10047 | −0.122 0.101 2.990 3.631 |
| VASP | neutral supercell distorted for a carrier | pbesol | 300 eV | 80 | one point | −357.55051 | −0.108 1.006 3.017 3.494 |
| VASP | neutral supercell distorted for a carrier | pbesol | 300 eV | 80 | one point | −356.44463 | −0.171 0.367 2.980 3.356 |
| VASP | neutral supercell distorted for a carrier | pbesol | 300 eV | 80 | one point | −356.07873 | −0.400 0.652 3.039 3.121 |
| VASP | neutral supercell distorted for a carrier | pbesol | 300 eV | 80 | one point | −357.55585 | −0.118 1.001 3.015 3.490 |
| VASP | neutral supercell distorted for a carrier | r2scan+rvv10 | 420 eV | 80 | one point | −710.00731 | −0.003 1.384 3.787 4.048 |
| VASP | supercell | pbesol | 300 eV | 80 | one point | −358.30841 | −0.376 −0.217 3.085 3.367 |
| VASP | neutral supercell distorted for a carrier | pbesol | 300 eV | 80 | one point | −357.77905 | 0.299 0.541 3.009 3.510 |
| VASP | neutral supercell distorted for a carrier | pbesol | 300 eV | 80 | one point | −357.87410 | 0.134 0.405 3.009 3.542 |
| VASP | neutral supercell distorted for a carrier | pbesol | 300 eV | 80 | one point | −357.77950 | 0.048 0.630 2.999 3.505 |
| VASP | neutral supercell distorted for a carrier | pbesol | 300 eV | 80 | one point | −357.90989 | 0.047 0.402 3.020 3.576 |
| VASP | neutral supercell distorted for a carrier | r2scan+rvv10 | 420 eV | 80 | one point | −710.28547 | 0.203 0.949 3.768 4.052 |
